# A pull to the peak of the stress for F1-1: Ca3Cr2Ga2O3F18

Its self-consistent runs, the preliminary ones and those for corrections included. Energies and band edges depend on the program, functional, cutoff and k-points. A gap that is reported also takes in k-points off these meshes. This build of our DFT code has its own zero of energy, so its totals and levels can't be compared with an earlier build's, and its gaps can differ too
| Program | Functional | Cutoff (eV) | Cell | Å³/atom | k-points | Energy (eV) | Band edges on its mesh (eV) | Pressure (GPa) | Largest force (eV/Å) |
| --- | --- | --- | --- | --- | --- | --- | --- | --- | --- |
| Our DFT code | r2scan+rvv10 (spin) | 500 | Ca6Ga4Cr4O6F36 | 13.604 | 10 | −329.03076 | −5.9373 −4.7210 | −0.251 | 0.2233 |
| Our DFT code | r2scan+rvv10 (spin) | 500 | Ca6Ga4Cr4O6F36 | 13.589 | 10 | −329.03749 | −5.9570 −4.7096 | −0.001 | 0.0018 |
| Our DFT code | r2scan+rvv10 (spin) | 500 | Ca6Ga4Cr4O6F36 | 13.589 | 31 | −329.03750 | −5.9572 −4.7095 | −0.000 | 0.0018 |
| Our DFT code | r2scan+rvv10 (spin) | 500 | Ca6Ga4Cr4O6F36 | 13.648 | 13 | −329.02639 | −5.9568 −4.7073 | −0.216 | 0.0017 |
| Our DFT code | r2scan+rvv10 (spin) | 500 | Ca6Ga4Cr4O6F36 | 13.785 | 13 | −329.01248 | −5.9593 −4.7390 | −0.540 | 0.0009 |
| Our DFT code | r2scan+rvv10 (spin) | 500 | Ca6Ga4Cr4O6F36 | 13.785 | 13 | −329.00793 | −5.9586 −4.7293 | −0.630 | 0.0004 |
| Our DFT code | r2scan+rvv10 (spin) | 500 | Ca6Ga4Cr4O6F36 | 13.647 | 13 | −329.01727 | −5.9539 −4.7161 | −0.260 | 0.0011 |
| Our DFT code | r2scan+rvv10 (spin) | 500 | Ca6Ga4Cr4O6F36 | 13.647 | 13 | −329.01132 | −5.9582 −4.7056 | −0.171 | 0.0003 |
| Our DFT code | r2scan+rvv10 (spin) | 500 | Ca6Ga4Cr4O6F36 | 13.647 | 13 | −329.01618 | −5.9535 −4.7015 | −0.291 | 0.0002 |
| Our DFT code | r2scan+rvv10 (spin) | 500 | Ca6Ga4Cr4O6F36 | 13.625 | 13 | −329.02718 | −5.9569 −4.7017 | −0.145 | 0.0020 |
| Our DFT code | r2scan+rvv10 (spin) | 500 | Ca6Ga4Cr4O6F36 | 13.724 | 13 | −328.87619 | −5.9533 −4.6589 | −0.480 | 0.0007 |
| Our DFT code | r2scan+rvv10 (spin) | 500 | Ca6Ga4Cr4O6F36 | 13.769 | 13 | −328.87748 | −5.9547 −4.6704 | −0.557 | 0.0002 |
| Our DFT code | r2scan+rvv10 (spin) | 500 | Ca6Ga4Cr4O6F36 | 13.939 | 13 | −328.43688 | −5.9317 −4.5951 | −0.909 | 0.0004 |
| Our DFT code | r2scan+rvv10 (spin) | 500 | Ca6Ga4Cr4O6F36 | 13.975 | 13 | −328.44047 | −5.9368 −4.5885 | −1.000 | 0.0005 |
| Our DFT code | r2scan+rvv10 (spin) | 500 | Ca6Ga4Cr4O6F36 | 14.050 | 13 | −328.41442 | −5.9235 −4.5798 | −1.341 | 0.0004 |
| Our DFT code | r2scan+rvv10 (spin) | 500 | Ca6Ga4Cr4O6F36 | 13.978 | 13 | −328.44574 | −5.9369 −4.5754 | −1.044 | 0.0007 |
| Our DFT code | r2scan+rvv10 (spin) | 500 | Ca6Ga4Cr4O6F36 | 13.965 | 13 | −328.44705 | −5.9363 −4.5680 | −1.035 | 0.0001 |
| Our DFT code | r2scan+rvv10 (spin) | 500 | Ca6Ga4Cr4O6F36 | 13.934 | 13 | −328.44813 | −5.9355 −4.5545 | −0.992 | 0.0012 |
| Our DFT code | r2scan+rvv10 (spin) | 500 | Ca6Ga4Cr4O6F36 | 14.073 | 13 | −327.80008 | −5.8610 −4.4986 | −1.177 | 0.0017 |
| Our DFT code | r2scan+rvv10 (spin) | 500 | Ca6Ga4Cr4O6F36 | 14.227 | 13 | −327.82158 | −5.8611 −4.5525 | −1.356 | 0.0004 |
| Our DFT code | r2scan+rvv10 (spin) | 500 | Ca6Ga4Cr4O6F36 | 14.214 | 13 | −327.82305 | −5.8607 −4.5465 | −1.337 | 0.0006 |
| Our DFT code | r2scan+rvv10 (spin) | 500 | Ca6Ga4Cr4O6F36 | 14.479 | 13 | −327.14390 | −5.7068 −4.5748 | −1.164 | 0.0073 |
| Our DFT code | r2scan+rvv10 (spin) | 500 | Ca6Ga4Cr4O6F36 | 14.573 | 13 | −327.19394 | −5.7242 −4.5956 | −1.193 | 0.0086 |
| Our DFT code | r2scan+rvv10 (spin) | 500 | Ca6Ga4Cr4O6F36 | 14.613 | 13 | −327.21159 | −5.7322 −4.5989 | −1.218 | 0.0053 |
| Our DFT code | r2scan+rvv10 (spin) | 500 | Ca6Ga4Cr4O6F36 | 14.596 | 13 | −327.22098 | −5.7419 −4.5920 | −1.179 | 0.0022 |
| Our DFT code | r2scan+rvv10 (spin) | 500 | Ca6Ga4Cr4O6F36 | 14.562 | 13 | −327.22150 | −5.7439 −4.5874 | −1.144 | 0.0013 |
| Our DFT code | r2scan+rvv10 (spin) | 500 | Ca6Ga4Cr4O6F36 | 14.076 | 13 | −328.15826 | −5.9049 −4.5478 | −1.210 | 0.0004 |
| Our DFT code | r2scan+rvv10 (spin) | 500 | Ca6Ga4Cr4O6F36 | 14.057 | 13 | −328.15843 | −5.9049 −4.5418 | −1.180 | 0.0005 |
| Our DFT code | r2scan+rvv10 (spin) | 500 | Ca6Ga4Cr4O6F36 | 14.393 | 13 | −327.49970 | −5.7839 −4.5264 | −1.157 | 0.0059 |
| Our DFT code | r2scan+rvv10 (spin) | 500 | Ca6Ga4Cr4O6F36 | 14.402 | 13 | −327.50550 | −5.7820 −4.5332 | −1.120 | 0.0025 |
| Our DFT code | r2scan+rvv10 (spin) | 500 | Ca6Ga4Cr4O6F36 | 14.412 | 13 | −327.50680 | −5.7810 −4.5339 | −1.120 | 0.0041 |
| Our DFT code | r2scan+rvv10 (spin) | 500 | Ca6Ga4Cr4O6F36 | 14.415 | 13 | −327.50826 | −5.7845 −4.5329 | −1.108 | 0.0057 |
| Our DFT code | r2scan+rvv10 (spin) | 500 | Ca6Ga4Cr4O6F36 | 14.136 | 13 | −327.99540 | −5.8849 −4.5438 | −1.274 | 0.0014 |
| Our DFT code | r2scan+rvv10 (spin) | 500 | Ca6Ga4Cr4O6F36 | 14.317 | 13 | −327.65338 | −5.8184 −4.5362 | −1.227 | 0.0048 |
| Our DFT code | r2scan+rvv10 (spin) | 500 | Ca6Ga4Cr4O6F36 | 14.309 | 13 | −327.65424 | −5.8170 −4.5322 | −1.196 | 0.0039 |
